# Phonons of Cr2Se4O11 in DFT: Cr2Se2O7

Calculated with VASP (r²SCAN+rVV10) and phonopy.

## The displacements

| Run | Atom | Displacement (Å) | Energy above the undisplaced cell (meV) | Restoring force over displacement (eV/Å²) | Electronic steps |
| --- | --- | --- | --- | --- | --- |
| 1 | Cr 1 | −0.0139 −0.0144 −0.0000 | 4.54 | 22.876 | 20 |
| 2 | Cr 1 | −0.0139 0.0144 −0.0000 | 4.06 | 20.894 | 20 |
| 3 | Cr 1 | −0.0103 0.0000 −0.0171 | 4.77 | 23.623 | 22 |
| 4 | Cr 5 | −0.0139 −0.0144 −0.0000 | 4.57 | 23.211 | 22 |
| 5 | Cr 5 | −0.0139 0.0144 −0.0000 | 4.30 | 21.406 | 20 |
| 6 | Cr 5 | −0.0103 0.0000 −0.0171 | 4.86 | 24.818 | 20 |
| 7 | Se 9 | −0.0139 −0.0144 −0.0000 | 6.54 | 32.116 | 22 |
| 8 | Se 9 | −0.0139 0.0144 −0.0000 | 6.71 | 33.474 | 20 |
| 9 | Se 9 | −0.0103 0.0000 −0.0171 | 6.42 | 32.693 | 22 |
| 10 | Se 13 | −0.0139 −0.0144 −0.0000 | 6.67 | 33.862 | 22 |
| 11 | Se 13 | −0.0139 0.0144 −0.0000 | 6.50 | 32.540 | 22 |
| 12 | Se 13 | −0.0103 0.0000 −0.0171 | 6.30 | 31.101 | 20 |
| 13 | Se 17 | −0.0139 −0.0144 −0.0000 | 5.68 | 28.230 | 20 |
| 14 | Se 17 | −0.0139 0.0144 −0.0000 | 6.18 | 31.417 | 20 |
| 15 | Se 17 | −0.0103 0.0000 −0.0171 | 7.86 | 39.848 | 20 |
| 16 | Se 21 | −0.0139 −0.0144 −0.0000 | 3.96 | 19.469 | 20 |
| 17 | Se 21 | −0.0139 0.0144 −0.0000 | 5.98 | 29.057 | 22 |
| 18 | Se 21 | −0.0103 0.0000 −0.0171 | 7.45 | 36.512 | 20 |
| 19 | O 25 | −0.0139 −0.0144 −0.0000 | 2.52 | 12.567 | 20 |
| 20 | O 25 | −0.0139 0.0144 −0.0000 | 1.15 | 5.035 | 20 |
| 21 | O 25 | −0.0103 0.0000 −0.0171 | 2.93 | 14.178 | 20 |
| 22 | O 29 | −0.0139 −0.0144 −0.0000 | 2.54 | 12.786 | 20 |
| 23 | O 29 | −0.0139 0.0144 −0.0000 | 0.86 | 5.138 | 20 |
| 24 | O 29 | −0.0103 0.0000 −0.0171 | 3.04 | 15.931 | 20 |
| 25 | O 33 | −0.0139 −0.0144 −0.0000 | 2.00 | 9.620 | 20 |
| 26 | O 33 | −0.0139 0.0144 −0.0000 | 5.40 | 27.209 | 22 |
| 27 | O 33 | −0.0103 0.0000 −0.0171 | 3.01 | 15.075 | 20 |
| 28 | O 37 | −0.0139 −0.0144 −0.0000 | 2.22 | 11.533 | 20 |
| 29 | O 37 | −0.0139 0.0144 −0.0000 | 5.26 | 26.175 | 22 |
| 30 | O 37 | −0.0103 0.0000 −0.0171 | 2.81 | 14.211 | 20 |
| 31 | O 41 | −0.0139 −0.0144 −0.0000 | 2.51 | 12.659 | 22 |
| 32 | O 41 | −0.0139 0.0144 −0.0000 | 2.33 | 11.045 | 20 |
| 33 | O 41 | −0.0103 0.0000 −0.0171 | 6.70 | 33.711 | 20 |
| 34 | O 45 | −0.0139 −0.0144 −0.0000 | 2.61 | 12.592 | 20 |
| 35 | O 45 | −0.0139 0.0144 −0.0000 | 1.07 | 4.987 | 20 |
| 36 | O 45 | −0.0103 0.0000 −0.0171 | 5.79 | 27.937 | 20 |
| 37 | O 49 | −0.0139 −0.0144 −0.0000 | 3.86 | 19.775 | 22 |
| 38 | O 49 | −0.0139 0.0144 −0.0000 | 4.05 | 20.172 | 20 |
| 39 | O 49 | −0.0103 0.0000 −0.0171 | 2.64 | 13.544 | 22 |
| 40 | O 53 | −0.0139 −0.0144 −0.0000 | 3.94 | 19.343 | 20 |
| 41 | O 53 | −0.0139 0.0144 −0.0000 | 4.46 | 22.423 | 22 |
| 42 | O 53 | −0.0103 0.0000 −0.0171 | 2.89 | 14.117 | 22 |
| 43 | O 57 | −0.0139 −0.0144 −0.0000 | 5.17 | 26.740 | 20 |
| 44 | O 57 | −0.0139 0.0144 −0.0000 | 1.77 | 8.786 | 20 |
| 45 | O 57 | −0.0103 0.0000 −0.0171 | 2.97 | 14.896 | 20 |
| 46 | O 61 | −0.0139 −0.0144 −0.0000 | 5.02 | 24.267 | 20 |
| 47 | O 61 | −0.0139 0.0144 −0.0000 | 1.85 | 9.656 | 20 |
| 48 | O 61 | −0.0103 0.0000 −0.0171 | 3.22 | 15.997 | 20 |
| 49 | O 65 | −0.0139 −0.0144 −0.0000 | 3.70 | 18.356 | 20 |
| 50 | O 65 | −0.0139 0.0144 −0.0000 | 0.97 | 4.713 | 20 |
| 51 | O 65 | −0.0103 0.0000 −0.0171 | 1.74 | 7.905 | 20 |
| 52 | Cr 1 | 0.0139 0.0144 0.0000 | 4.50 | 22.659 | 22 |
| 53 | Cr 1 | 0.0139 −0.0144 0.0000 | 4.16 | 20.405 | 22 |
| 54 | Cr 1 | 0.0103 0.0000 0.0171 | 4.65 | 23.417 | 20 |
| 55 | Cr 5 | 0.0139 0.0144 0.0000 | 4.81 | 23.695 | 20 |
| 56 | Cr 5 | 0.0139 −0.0144 0.0000 | 4.45 | 22.431 | 20 |
| 57 | Cr 5 | 0.0103 0.0000 0.0171 | 5.05 | 24.887 | 20 |
| 58 | Se 9 | 0.0139 0.0144 0.0000 | 6.63 | 33.850 | 22 |
| 59 | Se 9 | 0.0139 −0.0144 0.0000 | 6.30 | 31.608 | 22 |
| 60 | Se 9 | 0.0103 0.0000 0.0171 | 6.34 | 31.125 | 20 |
| 61 | Se 13 | 0.0139 0.0144 0.0000 | 6.53 | 32.236 | 22 |
| 62 | Se 13 | 0.0139 −0.0144 0.0000 | 6.91 | 34.531 | 20 |
| 63 | Se 13 | 0.0103 0.0000 0.0171 | 6.43 | 32.542 | 20 |
| 64 | Se 17 | 0.0139 0.0144 0.0000 | 5.37 | 27.023 | 20 |
| 65 | Se 17 | 0.0139 −0.0144 0.0000 | 5.85 | 28.808 | 20 |
| 66 | Se 17 | 0.0103 0.0000 0.0171 | 7.33 | 36.137 | 20 |
| 67 | Se 21 | 0.0139 0.0144 0.0000 | 4.10 | 20.846 | 22 |
| 68 | Se 21 | 0.0139 −0.0144 0.0000 | 6.06 | 31.270 | 20 |
| 69 | Se 21 | 0.0103 0.0000 0.0171 | 7.80 | 39.818 | 22 |
| 70 | O 25 | 0.0139 0.0144 0.0000 | 2.65 | 13.241 | 20 |
| 71 | O 25 | 0.0139 −0.0144 0.0000 | 0.89 | 5.115 | 20 |
| 72 | O 25 | 0.0103 0.0000 0.0171 | 2.89 | 14.877 | 20 |
| 73 | O 29 | 0.0139 0.0144 0.0000 | 2.43 | 12.121 | 20 |
| 74 | O 29 | 0.0139 −0.0144 0.0000 | 1.18 | 5.044 | 20 |
| 75 | O 29 | 0.0103 0.0000 0.0171 | 3.15 | 15.062 | 20 |
| 76 | O 33 | 0.0139 0.0144 0.0000 | 1.90 | 9.954 | 22 |
| 77 | O 33 | 0.0139 −0.0144 0.0000 | 5.80 | 28.879 | 22 |
| 78 | O 33 | 0.0103 0.0000 0.0171 | 3.06 | 15.272 | 20 |
| 79 | O 37 | 0.0139 0.0144 0.0000 | 2.37 | 11.447 | 20 |
| 80 | O 37 | 0.0139 −0.0144 0.0000 | 4.96 | 24.894 | 20 |
| 81 | O 37 | 0.0103 0.0000 0.0171 | 2.84 | 14.018 | 22 |
| 82 | O 41 | 0.0139 0.0144 0.0000 | 2.51 | 12.489 | 22 |
| 83 | O 41 | 0.0139 −0.0144 0.0000 | 2.08 | 11.002 | 20 |
| 84 | O 41 | 0.0103 0.0000 0.0171 | 6.09 | 30.290 | 20 |
| 85 | O 45 | 0.0139 0.0144 0.0000 | 2.49 | 12.912 | 20 |
| 86 | O 45 | 0.0139 −0.0144 0.0000 | 0.90 | 4.869 | 20 |
| 87 | O 45 | 0.0103 0.0000 0.0171 | 5.95 | 30.758 | 22 |
| 88 | O 49 | 0.0139 0.0144 0.0000 | 3.77 | 18.422 | 20 |
| 89 | O 49 | 0.0139 −0.0144 0.0000 | 4.14 | 20.777 | 20 |
| 90 | O 49 | 0.0103 0.0000 0.0171 | 2.70 | 13.217 | 22 |
| 91 | O 53 | 0.0139 0.0144 0.0000 | 4.06 | 20.686 | 20 |
| 92 | O 53 | 0.0139 −0.0144 0.0000 | 4.38 | 21.874 | 22 |
| 93 | O 53 | 0.0103 0.0000 0.0171 | 2.82 | 14.477 | 22 |
| 94 | O 57 | 0.0139 0.0144 0.0000 | 5.14 | 24.807 | 22 |
| 95 | O 57 | 0.0139 −0.0144 0.0000 | 1.76 | 8.941 | 22 |
| 96 | O 57 | 0.0103 0.0000 0.0171 | 3.12 | 15.578 | 22 |
| 97 | O 61 | 0.0139 0.0144 0.0000 | 5.07 | 26.174 | 20 |
| 98 | O 61 | 0.0139 −0.0144 0.0000 | 1.97 | 9.459 | 20 |
| 99 | O 61 | 0.0103 0.0000 0.0171 | 3.05 | 15.382 | 20 |
| 100 | O 65 | 0.0139 0.0144 0.0000 | 3.48 | 17.604 | 20 |
| 101 | O 65 | 0.0139 −0.0144 0.0000 | 0.97 | 4.956 | 20 |
| 102 | O 65 | 0.0103 0.0000 0.0171 | 1.48 | 8.180 | 20 |

## The run that the report quotes

```
DAV:  16    -0.701088597240E+03   -0.31152E-03   -0.27859E-03 18888   0.245E-01    0.649E-02
DAV:  17    -0.701088683085E+03   -0.85845E-04   -0.51534E-04 19016   0.101E-01    0.450E-02
DAV:  18    -0.701088748359E+03   -0.65274E-04   -0.19108E-04 17824   0.468E-02    0.238E-02
DAV:  19    -0.701088755555E+03   -0.71955E-05   -0.78839E-05 16152   0.474E-02    0.857E-03
DAV:  20    -0.701088753313E+03    0.22415E-05   -0.18362E-05 10400   0.214E-02    0.526E-03
DAV:  21    -0.701088760244E+03   -0.69313E-05   -0.79646E-06  9248   0.178E-02    0.279E-03
DAV:  22    -0.701088759742E+03    0.50231E-06   -0.33638E-06  8792   0.142E-02
   1 F= -.70108876E+03 E0= -.70108876E+03  d E =-.955477E-18  mag=    24.0001
```

```
  FREE ENERGIE OF THE ION-ELECTRON SYSTEM (eV)
  ---------------------------------------------------
  free  energy   TOTEN  =      -701.08875974 eV

  energy  without entropy=     -701.08875974  energy(sigma->0) =     -701.08875974
 POSITION                                       TOTAL-FORCE (eV/Angst)
 -----------------------------------------------------------------------------------
    -11.79332     -4.73369     -7.09220         0.003108     -0.006233      0.004071
    -11.79332      2.50882     -7.09220         0.005783      0.000081      0.001512
     -7.77639     -1.11243     -2.27870        -0.005226     -0.002736     -0.005563
     -7.77639      6.13007     -2.27870        -0.001900     -0.003715     -0.003587
     -6.91879     -2.54272     -6.93816        -0.004447      0.005697     -0.003681
    -13.89733     -2.54272     -6.96026        -0.013429      0.000905      0.003948
     -5.67238      1.07853     -2.41064         0.006681      0.004954     -0.001358
    -12.65093      1.07853     -2.43274         0.016510     -0.002182     -0.014732
    -15.90424      2.54605     -7.44829         0.003811     -0.001647     -0.001031
     -8.92569      2.54605     -7.42619         0.003927     -0.004158     -0.000586
    -10.64402     -1.07520     -1.94471        -0.001059      0.005270     -0.004269
     -3.66547     -1.07520     -1.92261         0.000013      0.003541     -0.000890
     -9.80816     -2.49372     -6.64089         0.073497     -0.039748      0.065192
     -9.80816      4.74879     -6.64089        -0.002133     -0.001998     -0.000394
     -2.78301      1.12753     -2.70791         0.002395     -0.000887      0.001240
     -9.76156      1.12753     -2.73001        -0.002218     -0.008535     -0.004972
    -10.64876     -2.84903     -0.12778         0.002425     -0.002795     -0.003162
     -3.67021     -2.84903     -0.10567         0.003925     -0.005215     -0.005843
    -15.89950      0.77222     -9.26522        -0.005539     -0.004848     -0.003851
     -8.92096      0.77222     -9.24312         0.001177     -0.000615      0.004820
     -9.46280     -4.57753     -4.73174         0.005059      0.000118      0.009759
     -9.46280      2.66497     -4.73174         0.005352     -0.003631      0.006002
    -10.10691     -0.95628     -4.63916         0.168769     -0.050492      0.572309
    -10.10691      6.28623     -4.63916        -0.005154     -0.000327     -0.003315
    -11.80167     -2.24521     -8.49275        -0.012448     -0.009646     -0.009184
    -11.80167      4.99730     -8.49275         0.000750     -0.001532     -0.002267
     -7.76804     -5.86646     -0.87815         0.002619     -0.002218      0.000430
     -7.76804      1.37605     -0.87815        -0.002031     -0.001392     -0.000541
    -13.93864      2.26589     -5.59434         0.008507     -0.001757      0.006793
     -6.96009      2.26589     -5.57223        -0.002281      0.000808      0.003274
    -12.60962     -1.35536     -3.79866         0.015979      0.002723     -0.001005
     -5.63107     -1.35536     -3.77656        -0.005995      0.003629     -0.006050
     -5.59321      2.65194     -0.38069        -0.002411     -0.001377      0.000196
     -5.59321     -4.59056     -0.38069        -0.004457     -0.011023     -0.003045
     -6.99796     -0.96931     -8.96810         0.003021     -0.001529     -0.002160
    -13.97650     -0.96931     -8.99021        -0.001737      0.002299     -0.006191
     -7.75204     -2.64078     -4.30722        -0.004736      0.011623      0.001478
     -7.75204      4.60173     -4.30722         0.001750      0.007541      0.003524
     -4.83912      0.98048     -5.04157        -0.000308      0.003478      0.000179
    -11.81767      0.98048     -5.06368         0.003061      0.004157      0.019224
     -8.80867     -0.02579     -6.60471         0.107766      0.025893      0.038717
    -15.78721     -0.02579     -6.62682        -0.001658     -0.000329      0.007472
    -10.76104     -3.64704     -2.76619        -0.001454      0.004469     -0.007830
    -10.76104      3.59546     -2.76619         0.004151     -0.002980     -0.009298
    -10.55032     -3.67773     -8.12289        -0.015252      0.030836      0.011466
    -10.55032      3.56478     -8.12289        -0.010719      0.002082      0.003837
     -9.01939     -0.05648     -1.24801         0.010614      0.003122      0.008941
     -2.04085     -0.05648     -1.22590         0.004167      0.002239      0.000412
     -8.22300     -3.56816     -5.91988        -0.013057     -0.011753     -0.023030
     -8.22300      3.67435     -5.91988         0.005890      0.000252     -0.007758
     -4.36816      0.05309     -3.42891         0.000109     -0.001982      0.002440
    -11.34671      0.05309     -3.45102        -0.049545      0.034908      0.058390
     -6.07626      1.06208     -0.75445         0.007205     -0.006073     -0.000159
    -13.05480      1.06208     -0.77656         0.006139      0.001849      0.005425
    -13.49345      4.68334     -8.61644        -0.007525     -0.002610      0.009064
    -13.49345     -2.55917     -8.61644         0.014796     -0.002003      0.007572
     -7.30987     -1.03987     -3.92442         0.015665     -0.001899      0.018082
    -14.28842     -1.03987     -3.94652        -0.013386      0.001447      0.000630
    -12.25984     -4.66112     -5.44648         0.006413      0.003880     -0.009996
    -12.25984      2.58138     -5.44648         0.000596      0.003504     -0.007603
    -15.07144      1.08111     -7.83918         0.006417      0.005054      0.001230
     -8.09290      1.08111     -7.81707        -0.004040      0.006132     -0.008398
    -11.47681     -2.54014     -1.55383        -0.006461     -0.002535      0.009077
     -4.49827     -2.54014     -1.53172        -0.003836      0.004862      0.012514
    -10.35890     -0.89817     -6.26687        -0.320632      0.020861     -0.735140
    -10.36921      6.34433     -6.28400         0.006675     -0.002303     -0.002501
     -9.20050     -4.51942     -3.08690        -0.003129     -0.008860     -0.000923
     -9.20050      2.72308     -3.08690        -0.006517      0.005352      0.001092
 -----------------------------------------------------------------------------------
    total drift:                                0.000170      0.007655      0.000238
```

## Frequencies at the wave vectors that the supercell holds, in THz

(0.500, 0.500, 0.500): 1.74 1.74 1.99 1.99 2.15 2.15 2.81 2.81 3.00 3.00 3.31 3.31 3.53 3.53 3.99 3.99 4.20 4.20 4.29 4.29 4.75 4.75 5.13 5.13 5.39 5.39 5.84 5.84 6.09 6.09 6.31 6.31 6.70 6.70 7.02 7.02 7.20 7.20 7.65 7.65 8.10 8.10 8.61 8.61 9.03 9.03 9.30 9.30 9.54 9.54 9.75 9.75 10.19 10.19 10.32 10.32 10.55 10.55 12.75 12.75 12.97 12.97 13.12 13.12 13.61 13.61 14.01 14.01 14.81 14.81 15.24 15.24 16.19 16.19 16.32 16.32 17.05 17.05 17.77 17.77 18.30 18.30 20.45 20.45 21.16 21.16 21.54 21.54 21.76 21.76 23.15 23.15 24.46 24.46 25.09 25.09 25.66 25.66 25.88 25.88 26.17 26.17
